# Phonons of KAuF4 in DFT: KRb3Ca6Au2F18

Calculated with VASP (r²SCAN+rVV10) and phonopy.

## The displacements

| Run | Atom | Displacement (Å) | Energy above the undisplaced cell (meV) | Restoring force over displacement (eV/Å²) | Electronic steps |
| --- | --- | --- | --- | --- | --- |
| 1 | F 1 | −0.0054 0.0162 0.0104 | 0.80 | 3.210 | 9 |
| 2 | F 1 | 0.0162 0.0054 −0.0104 | 0.63 | 2.908 | 9 |
| 3 | F 1 | −0.0054 0.0162 −0.0104 | 4.17 | 19.079 | 9 |
| 4 | K 41 | −0.0054 0.0162 0.0104 | 0.68 | 3.309 | 9 |
| 5 | Au 51 | −0.0054 0.0162 0.0104 | 8.82 | 43.923 | 9 |
| 6 | Au 51 | 0.0162 0.0054 −0.0104 | 5.33 | 26.447 | 9 |
| 7 | F 1 | 0.0054 −0.0162 −0.0104 | 0.60 | 3.288 | 9 |
| 8 | F 1 | −0.0162 −0.0054 0.0104 | 0.63 | 2.931 | 9 |
| 9 | F 1 | 0.0054 −0.0162 0.0104 | 3.21 | 17.406 | 9 |
| 10 | K 41 | 0.0054 −0.0162 −0.0104 | 0.73 | 3.329 | 9 |
| 11 | Au 51 | 0.0054 −0.0162 −0.0104 | 8.82 | 43.899 | 9 |
| 12 | Au 51 | −0.0162 −0.0054 0.0104 | 5.33 | 26.442 | 9 |

## The run that the report quotes

```
DAV:   3    -0.805906579857E+03   -0.30279E-02   -0.11673E-01  1248   0.163E+00    0.292E+00
DAV:   4    -0.805907704746E+03   -0.11249E-02   -0.93262E-03  1296   0.712E-01    0.335E-01
DAV:   5    -0.805907134698E+03    0.57005E-03   -0.19135E-03  1176   0.385E-01    0.148E-01
DAV:   6    -0.805907158632E+03   -0.23933E-04   -0.55932E-04  1248   0.111E-01    0.794E-02
DAV:   7    -0.805907191545E+03   -0.32913E-04   -0.30051E-05  1056   0.433E-02    0.406E-02
DAV:   8    -0.805907212024E+03   -0.20479E-04   -0.11050E-05   680   0.188E-02    0.136E-02
DAV:   9    -0.805907211259E+03    0.76510E-06   -0.26588E-06   520   0.112E-02
   1 F= -.80590721E+03 E0= -.80590721E+03  d E =-.110539E-56
```

```
  FREE ENERGIE OF THE ION-ELECTRON SYSTEM (eV)
  ---------------------------------------------------
  free  energy   TOTEN  =      -805.90721126 eV

  energy  without entropy=     -805.90721126  energy(sigma->0) =     -805.90721126
 POSITION                                       TOTAL-FORCE (eV/Angst)
 -----------------------------------------------------------------------------------
      3.92916      4.92854     -4.32479        -0.044639      0.071778      0.012221
      0.97660      7.88110      1.35284         0.012120     -0.011803      0.014131
     -1.97597     10.83367     -4.32479         0.012183     -0.012757      0.011850
      3.92916     16.73881     -4.32479         0.013212     -0.009126      0.012798
      3.92916     10.83367     -4.32479         0.012293     -0.013955      0.013651
      0.97659      7.88111     -1.35284         0.014089     -0.013699     -0.017809
      0.97659      1.97598     -1.35284         0.013610     -0.012346     -0.013018
      3.92916     16.73881     -7.03048         0.012161     -0.010239     -0.013142
      3.92916     10.83368     -7.03048         0.013153     -0.013094     -0.013801
      0.97659     13.78624     -1.35284        -0.155085      0.184249      0.222421
      4.92854      9.83430     -1.35284        -0.011432      0.009873     -0.014137
      1.97597     12.78686     -7.03048        -0.011298      0.010268     -0.011576
     -0.97660     15.73943     -1.35284        -0.069292      0.094214     -0.015282
     -0.97660      9.83430     -1.35284        -0.011873      0.008368     -0.012137
     -0.97660      3.92916     -1.35284        -0.010809      0.013405     -0.013205
      1.97597     10.83368     -1.35284        -0.009591     -0.017025     -0.014508
      1.97597      4.92854     -1.35284        -0.012882     -0.011607     -0.016532
     -3.92916     16.73881     -1.35284        -0.009286     -0.011337     -0.010800
      4.92854     13.78624     -7.03048        -0.011250     -0.012767     -0.012799
      4.92854      7.88111     -7.03048        -0.011173     -0.007654     -0.010041
     -0.97659      3.92916      1.35284        -0.012515      0.012184      0.012969
      1.97598     18.69199     -4.32479        -0.010708      0.010177      0.013424
      1.97598     12.78686     -4.32479        -0.009967      0.008517      0.008392
      1.97598      6.88173     -4.32479        -0.201862      0.224523      0.277463
     -0.97659      9.83429      1.35284        -0.011672      0.009198      0.012386
      4.92854      7.88110     -4.32479        -0.015977     -0.012202      0.017153
      1.97598     10.83367      1.35284        -0.012085     -0.014643      0.016128
     -0.97659     13.78624     -4.32479        -0.011274     -0.010057      0.009275
     -0.97659      7.88110     -4.32479        -0.007875     -0.013725      0.013356
      4.92854     13.78624     -4.32479        -0.011284     -0.013659      0.013901
      6.88173      3.92916     -4.32479         0.013165      0.012910      0.015520
      0.97660     15.73943     -4.32479         0.009723      0.012935      0.009881
      0.97660      9.83429     -4.32479         0.012689      0.007448      0.011672
     -1.97597     12.78686      1.35284         0.010579      0.016461      0.016027
     -1.97597      6.88173      1.35284         0.010750      0.011819      0.013172
      3.92916      6.88173     -1.35284         0.011188      0.014416     -0.017137
      0.97659      9.83430     -7.03048         0.010188      0.009707     -0.010133
     -1.97598     12.78686     -1.35284         0.005786      0.011559     -0.008918
     -1.97598      6.88173     -1.35284         0.010821      0.010666     -0.012346
      3.92916     12.78686     -1.35284         0.014570      0.010541     -0.013190
      5.90513      5.90513     -2.83882         0.001710     -0.003114      0.002113
      0.00000     17.71540     -2.83882         0.001718      0.001416     -0.000582
      0.00000     11.81027     -2.83882         0.003280      0.011100      0.012112
      0.00000      5.90513     -2.83882        -0.008733     -0.005336      0.009190
     -2.95257      8.85770      2.83882        -0.001784      0.001478      0.002441
      2.95257      8.85770     -2.83882         0.003374      0.011460      0.006957
      2.95257      2.95257     -2.83882         0.001439      0.000938     -0.005901
     -2.95257     14.76284     -2.83882         0.001158     -0.003002     -0.003005
     -2.95257      8.85770     -2.83882        -0.001868      0.001335     -0.002253
      2.95257     14.76283     -2.83882        -0.008187     -0.005296      0.003952
      2.94716      5.92135     -5.66725         0.484940     -0.594704     -0.510766
     -0.00000      8.85770      0.00000        -0.002355      0.006039      0.001932
      0.00000      2.95257      0.00000        -0.001887     -0.000514      0.000668
      2.95257     17.71540     -5.67764        -0.001662     -0.000127      0.000643
      2.95257     11.81027     -5.67764        -0.003106      0.005790      0.001675
      5.90513      8.85770     -5.67764         0.003745      0.001700     -0.006268
      2.95257     11.81027     -0.00000        -0.006964      0.008416     -0.006292
      2.95257      5.90513      0.00000         0.000590     -0.001520      0.009019
     -0.00000      8.85770     -5.67764        -0.007359      0.008360     -0.006424
     -2.95257     11.81027     -0.00000         0.003501      0.002061     -0.006485
 -----------------------------------------------------------------------------------
    total drift:                                0.000401     -0.000629      0.000026
```

## Frequencies at the wave vectors that the supercell holds, in THz

(0.400, 0.200, −0.400): 1.28 1.41 1.44 1.57 1.68 1.82 1.90 2.09 2.78 3.01 3.80 3.92 4.16 4.71 5.01 5.21 5.60 5.79 6.16 6.50 7.14 7.16 7.31 7.32 7.50 7.57 7.79 7.85 16.57 16.67 17.34 17.48 17.55 17.85 18.04 18.16

Further known sources of error: the phonons' missing dipole–dipole term.
